# Powder patterns and thermal motion: TaTlRuO5, polymorph F3

DFT here is VASP in r²SCAN+rVV10.

The nominal charges in TaTlRuO5 are Ta +5, Tl +1, Ru +4 and O -2.

Conventional cell of polymorph F3 at 300 K, from DFT's static cell and the learned potential's expansion by zero-point and thermal motion together
Polymorph F3's values are those of ordering F3-1 (P-1, 64 atoms) alone. It stands for 100% of the weight at 300 K, which is its own and that of any other orderings that weren't calculated and are assigned to it. It is periodic, so disorder among the sites isn't included.
| Space group | a (Å) | b | c | α (°) | β | γ |
| --- | --- | --- | --- | --- | --- | --- |
| P-1 | 7.541 | 7.570 | 9.031 | 70.9 | 77.6 | 73.4 |

Its highest X-ray peaks from 2θ = 3.1° to 70°, simulated for a wavelength of 1.5406 Å and lines 0.12° wide, each given by the reflection that adds the most at its top, and how far the learned potential's own cell would shift that
| h k l | d (Å) | 2θ (°) | Peak's height (highest = 100) | Shift in 2θ (°) |
| --- | --- | --- | --- | --- |
| 1 2 1 | 3.684 | 24.14 | 84 | 0.18 |
| 2 1 0 | 3.537 | 25.16 | 32 | −0.03 |
| −1 1 2 | 3.243 | 27.48 | 64 | −0.41 |
| 0 2 2 | 3.162 | 28.20 | 34 | −0.14 |
| 2 0 2 | 2.933 | 30.45 | 72 | 0.02 |
| 2 −2 0 | 2.246 | 40.11 | 100 | −0.28 |

Mean square displacements in F3 at 300 K, in the learned potential (Å²)
| O | Ru | Ta | Tl |
| --- | --- | --- | --- |
| 0.0089 | 0.0055 | 0.0068 | 0.0213 |

Limits and warnings
Texture, absorption, anomalous scattering and diffuse scattering are left out.
Each ordering is periodic, so lines that come only from its order would be weaker, broader or absent in a disordered sample.
The neutron pattern is the nuclei's alone, with no magnetic lines.
For Tl in F3 40% of the rms force isn't harmonic at 300 K, so that element's motion is rough from there.
No separate long-range electric term is added to the phonons, so the splitting of longitudinal from transverse optical modes is missing at Γ and rough near it.
